# Phonons of S306 in DFT: CsAlSnAs2

Calculated with VASP (r²SCAN+rVV10) and phonopy.

## The displacements

| Run | Atom | Displacement (Å) | Energy above the undisplaced cell (meV) | Restoring force over displacement (eV/Å²) | Electronic steps |
| --- | --- | --- | --- | --- | --- |
| 1 | Al 1 | 0.0120 −0.0160 −0.0001 | 1.71 | 8.501 | 14 |
| 2 | Al 1 | 0.0010 0.0000 −0.0200 | 1.95 | 9.195 | 12 |
| 3 | As 11 | 0.0120 −0.0160 −0.0001 | 1.44 | 7.364 | 12 |
| 4 | As 11 | 0.0010 0.0000 −0.0200 | 1.93 | 9.436 | 12 |
| 5 | As 21 | 0.0120 −0.0160 −0.0001 | 1.91 | 8.972 | 12 |
| 6 | As 21 | 0.0010 0.0000 −0.0200 | 0.84 | 4.315 | 13 |
| 7 | Sn 31 | 0.0120 −0.0160 −0.0001 | 1.46 | 7.260 | 12 |
| 8 | Sn 31 | 0.0010 0.0000 −0.0200 | 0.42 | 2.396 | 15 |
| 9 | Cs 41 | 0.0120 −0.0160 −0.0001 | 0.33 | 1.847 | 12 |
| 10 | Cs 41 | 0.0010 0.0000 −0.0200 | 0.11 | 1.018 | 14 |
| 11 | Al 1 | −0.0120 0.0160 0.0001 | 1.60 | 8.087 | 13 |
| 12 | Al 1 | −0.0010 0.0000 0.0200 | 1.80 | 9.576 | 11 |
| 13 | As 11 | −0.0120 0.0160 0.0001 | 1.44 | 6.935 | 14 |
| 14 | As 11 | −0.0010 0.0000 0.0200 | 1.77 | 9.112 | 12 |
| 15 | As 21 | −0.0120 0.0160 0.0001 | 1.59 | 8.549 | 12 |
| 16 | As 21 | −0.0010 0.0000 0.0200 | 0.94 | 4.453 | 14 |
| 17 | Sn 31 | −0.0120 0.0160 0.0001 | 1.38 | 6.859 | 13 |
| 18 | Sn 31 | −0.0010 0.0000 0.0200 | 0.49 | 2.198 | 12 |
| 19 | Cs 41 | −0.0120 0.0160 0.0001 | 0.40 | 1.838 | 13 |
| 20 | Cs 41 | −0.0010 0.0000 0.0200 | 0.26 | 0.996 | 12 |

## The run that the report quotes

```
DAV:   5    -0.885402098636E+03   -0.93293E-03   -0.75622E-03  6952   0.659E-01    0.297E-01
DAV:   6    -0.885401715815E+03    0.38282E-03   -0.15860E-03  7064   0.295E-01    0.552E-02
DAV:   7    -0.885401718573E+03   -0.27584E-05   -0.29674E-04  6944   0.154E-01    0.299E-02
DAV:   8    -0.885401678884E+03    0.39690E-04   -0.97071E-05  6664   0.656E-02    0.154E-02
DAV:   9    -0.885401672655E+03    0.62290E-05   -0.14504E-05  4544   0.480E-02    0.674E-03
DAV:  10    -0.885401674653E+03   -0.19986E-05   -0.68888E-06  3688   0.217E-02    0.125E-03
DAV:  11    -0.885401676140E+03   -0.14868E-05   -0.27338E-06  3096   0.200E-02
   1 F= -.88540168E+03 E0= -.88540168E+03  d E =-.253731E-13
```

```
  FREE ENERGIE OF THE ION-ELECTRON SYSTEM (eV)
  ---------------------------------------------------
  free  energy   TOTEN  =      -885.40167614 eV

  energy  without entropy=     -885.40167614  energy(sigma->0) =     -885.40167614
 POSITION                                       TOTAL-FORCE (eV/Angst)
 -----------------------------------------------------------------------------------
      4.56127    -10.06107     -8.94937         0.010222     -0.000000     -0.185371
      4.56232    -14.08550     -8.96934         0.003050      0.001524      0.003506
     -3.00135     -8.04886     -8.93549        -0.000908     -0.000157      0.003678
     -3.00135    -12.07329     -8.93549        -0.000908      0.000157      0.003678
      4.56232     -6.03664     -8.96934         0.003050     -0.001524      0.003506
      3.52346    -12.07329     -1.06291         0.001020      0.022377      0.013550
     -4.04021     -6.03665     -1.02905         0.001263      0.000180     -0.003785
     -4.04021    -10.06108     -1.02905         0.001751     -0.000000     -0.004012
     -4.04021    -14.08551     -1.02905         0.001263     -0.000180     -0.003785
      3.52346     -8.04886     -1.06291         0.001020     -0.022377      0.013550
      3.88982    -10.06107     -6.59115        -0.026611     -0.000000      0.092318
      3.88982    -14.08550     -6.59115         0.001703      0.002962      0.003608
     -3.67384     -8.04886     -6.55729         0.001649      0.000376      0.002685
     -3.67384    -12.07329     -6.55729         0.001649     -0.000376      0.002685
      3.88982     -6.03665     -6.59115         0.001703     -0.002962      0.003608
      4.19595    -12.07329     -3.44110        -0.000143     -0.000277     -0.006840
     -3.36771     -6.03665     -3.40725        -0.002558     -0.000499     -0.002667
     -3.36771    -10.06107     -3.40725        -0.003304     -0.000000     -0.003024
     -3.36771    -14.08550     -3.40725        -0.002558      0.000499     -0.002667
      4.19595     -8.04886     -3.44110        -0.000143      0.000277     -0.006840
      2.13819    -10.06107     -0.58674         0.018921      0.000000      0.025814
      2.13819    -14.08551     -0.58674        -0.011240     -0.002807     -0.004097
     -5.42548     -8.04886     -0.55289        -0.012384     -0.000804     -0.003426
     -5.42548    -12.07329     -0.55289        -0.012384      0.000804     -0.003426
      2.13819     -6.03664     -0.58674        -0.011240      0.002807     -0.004097
      5.94759    -12.07329     -9.44551        -0.000004      0.011004      0.014299
     -1.61607     -6.03664     -9.41165         0.011378     -0.001928      0.003330
     -1.61607    -10.06107     -9.41165         0.011085      0.000000      0.003259
     -1.61607    -14.08551     -9.41165         0.011378      0.001928      0.003330
      5.94759     -8.04886     -9.44551        -0.000004     -0.011004      0.014299
      2.51474    -10.06107     -4.03891        -0.003336     -0.000000      0.013392
      2.51474    -14.08550     -4.03891        -0.002256     -0.000824     -0.001196
     -5.04892     -8.04886     -4.00505        -0.001514      0.000189     -0.001124
     -5.04892    -12.07329     -4.00505        -0.001514     -0.000189     -0.001124
      2.51474     -6.03664     -4.03891        -0.002256      0.000824     -0.001196
      5.57104    -12.07329     -5.99334         0.005228     -0.009135      0.004828
     -1.99263     -6.03665     -5.95949         0.002477     -0.000780      0.001402
     -1.99263    -10.06108     -5.95949         0.002125     -0.000000      0.001318
     -1.99263    -14.08551     -5.95949         0.002477      0.000780      0.001402
      5.57104     -8.04886     -5.99334         0.005228      0.009135      0.004828
      7.02849    -10.06107     -2.26323         0.001445     -0.000000     -0.002270
     -0.53518     -4.02443     -2.22937         0.002771     -0.000458     -0.003499
     -0.53518     -8.04886     -2.22937         0.002495     -0.000324     -0.003642
     -0.53518    -12.07329     -2.22937         0.002495      0.000324     -0.003642
     -0.53518    -16.09772     -2.22937         0.002771      0.000458     -0.003499
      1.05729    -12.07329     -7.76902        -0.004784     -0.000898      0.002882
      1.05729    -16.09772     -7.76902        -0.002583      0.000163      0.004058
     -6.50638    -10.06107     -7.73517        -0.001622      0.000000      0.003480
      1.05729     -4.02443     -7.76902        -0.002583     -0.000163      0.004058
      1.05729     -8.04886     -7.76902        -0.004784      0.000898      0.002882
 -----------------------------------------------------------------------------------
    total drift:                                0.000170     -0.000002      0.000322
```

## Frequencies at the wave vectors that the supercell holds, in THz

(−0.200, −0.400, 0.000): 0.67 1.03 1.11 1.31 1.36 1.45 1.49 1.70 1.89 2.01 2.20 2.34 2.54 2.67 2.93 2.98 4.42 4.61 5.13 5.69 5.76 5.92 6.04 6.07 7.98 8.56 9.19 9.52 10.61 10.73

(−0.400, 0.200, 0.000): 0.96 1.00 1.28 1.32 1.52 1.67 1.81 2.06 2.08 2.32 2.42 2.52 2.79 3.05 3.11 3.43 4.51 4.52 5.65 5.75 5.76 5.88 5.93 6.04 7.83 8.15 9.25 9.27 10.77 10.94

Further known sources of error: the phonons' missing dipole–dipole term; the mesh of k-points or wave vectors.
